# The study of a defect in HSE06 for S4: Na8Li7Ga7Cu8Br30

Its self-consistent runs, the preliminary ones and those for corrections included. Energies and band edges depend on the program, functional, cutoff and k-points. A gap that is reported also takes in k-points off these meshes. Identical rows are listed once. VASP's pressures are less well converged than its energies
| Program | Functional | Cutoff (eV) | Cell | Å³/atom | k-points | Energy (eV) | Band edges on its mesh (eV) | Pressure (GPa) | Largest force (eV/Å) |
| --- | --- | --- | --- | --- | --- | --- | --- | --- | --- |
| Our DFT code | r2scan+rvv10 | 500 | Na8Li7Cu8Ga7Br30 | 24.201 | 6 | −176714.69736 | 4.6101 6.2404 | −0.021 | 0.0526 |
| Our DFT code | r2scan+rvv10 | 500 | Na8Li7Cu8Ga7Br30 | 24.251 | 6 | −176714.76798 | 4.4905 6.1957 | −0.000 | 0.0028 |
| Our DFT code | r2scan+rvv10 | 500 | Na8Li7Cu8Ga7Br30 | 24.251 | 19 | −176714.76875 | 4.4928 6.1956 | −0.000 | 0.0030 |
| Our DFT code | r2scan (the frozen core as stored) | 500 | Na8Li7Cu8Ga7Br30 | 24.251 | 6 | −176777.43559 | 4.5087 6.2210 | 0.730 | 0.0219 |
| Our DFT code | r2scan (the frozen core as stored) | 500 | Na8Li7Cu8Ga7Br30 | 24.251 | 19 | −176777.43633 | 4.5108 6.2209 | 0.729 | 0.0219 |
| Our DFT code | r2scan (the frozen core as stored) | 500 | Na8Li7Cu8Ga7Br30 | 24.251 | 19 | −176777.43633 | 4.5108 6.2209 |  |  |
| Our DFT code | hse06 (the frozen core as stored) | 500 | Na8Li7Cu8Ga7Br30 | 24.251 | 3 | −176417.13678 | 3.7393 6.4124 |  |  |
| Our DFT code | r2scan (the frozen core as stored) | 500 | Na8Li7Cu8Ga7Br30 | 24.251 | 10 | −176777.43634 | 4.5107 6.2209 | 0.729 | 0.0219 |
| VASP | r2scan | 330 | Na8Li7Cu8Ga7Br30 | 24.251 | 10 | −674.67642 |  | 0.671 | 0.0334 |
| VASP | r2scan+rvv10 | 330 | Na8Li7Cu8Ga7Br30 | 24.251 | 10 | −660.53438 |  | −0.002 | 0.0290 |
| Our DFT code | r2scan | 500 | Na8Li7Cu8Ga7Br30 | 24.251 | 6 | −176777.41886 | 4.5120 6.2276 | 0.746 | 0.0199 |
| Our DFT code | r2scan | 500 | Na8Li7Cu8Ga7Br30 | 24.251 | 19 | −176777.41960 | 4.5141 6.2276 | 0.746 | 0.0199 |
| Our DFT code | r2scan | 500 | Na8Li7Cu8Ga7Br30 | 24.251 | 6 | −176777.41886 | 4.5120 6.2276 |  |  |
| Our DFT code | r2scan | 500 | Na8Li7Cu8Ga7Br30 | 24.251 | 7 | −176777.41936 | 4.5172 6.2276 |  |  |

Its other runs
| Program | Run | Functional | Cutoff or basis | Atoms | k-mesh | Charge | Energy (eV) | Levels round the gap (eV) |
| --- | --- | --- | --- | --- | --- | --- | --- | --- |
| VASP | supercell | pbesol | 300 eV | 60 | one point |  | −195.05285 | 1.509 1.646 3.299 3.464 |
| VASP | supercell | pbesol | 300 eV | 60 | one point | +1 | −194.97189 | 1.469 1.542 3.181 3.418 |
| VASP | supercell | pbesol | 300 eV | 60 | one point | +1 | −194.95049 | 1.502 1.632 3.242 3.476 |
| VASP | supercell | pbesol | 300 eV | 60 | one point | +1 | −194.84826 | 1.450 1.610 3.034 3.345 |
| VASP | supercell | pbesol | 300 eV | 60 | one point | -1 | −189.54455 | 1.633 2.559 3.319 3.449 |
| VASP | supercell | pbesol | 300 eV | 60 | one point | -1 | −189.92503 | 1.528 2.291 3.201 3.446 |
| VASP | supercell | pbesol | 300 eV | 60 | one point | -1 | −189.56899 | 1.603 2.573 3.293 3.406 |
| VASP | supercell | pbesol | 300 eV | 60 | one point | -1 | −189.54791 | 1.623 2.575 3.314 3.446 |
| VASP | supercell | pbesol | 300 eV | 60 | one point | -1 | −190.16351 | 1.528 1.968 3.272 3.471 |
| VASP | supercell | pbesol | 300 eV | 60 | one point | -3 | −183.87074 | 2.034 2.218 3.357 3.698 |
| VASP | supercell | pbesol | 300 eV | 60 | one point | -3 | −184.38069 | 1.796 2.334 3.254 3.586 |
| VASP | supercell | pbesol | 300 eV | 60 | one point | -3 | −183.89378 | 1.988 2.460 3.454 3.724 |
| VASP | supercell | pbesol | 300 eV | 60 | one point | -3 | −184.79601 | 1.779 2.397 3.334 3.597 |
| VASP | supercell | pbesol | 300 eV | 60 | one point | -3 | −184.55571 | 1.604 2.331 3.417 3.525 |
| VASP | supercell | pbesol | 300 eV | 60 | one point | +1 | −194.98763 | 1.481 1.552 3.146 3.371 |
| VASP | supercell | pbesol | 300 eV | 60 | one point | -2 | −187.65113 | 1.944 2.602 3.253 3.533; 1.596 2.005 2.739 3.314 |
| VASP | supercell | pbesol | 300 eV | 60 | one point | -2 | −187.65184 | 1.947 2.607 3.250 3.529; 1.597 2.007 2.743 3.312 |
| VASP | supercell | pbesol | 300 eV | 60 | one point |  | −192.50907 | 1.585 2.173 3.108 3.552; 1.404 1.591 2.382 3.165 |
| VASP | supercell | pbesol | 300 eV | 60 | one point |  | −192.17844 | 1.500 1.854 3.192 3.501; 1.463 1.520 2.093 3.272 |
| VASP | supercell | pbesol | 300 eV | 60 | one point |  | −192.50893 | 1.586 2.166 3.107 3.550; 1.402 1.593 2.376 3.164 |
| VASP | supercell | r2scan+rvv10 | 330 eV | 60 | one point |  | −660.56532 | 1.672 1.833 3.676 3.836 |
| VASP | supercell | r2scan+rvv10 | 330 eV | 60 | one point | +1 | −661.47059 | 1.642 1.745 3.523 3.743 |
| VASP | supercell | r2scan+rvv10 | 330 eV | 60 | one point | -1 | −656.39250 | 1.684 2.106 3.615 3.830 |
| VASP | supercell | r2scan+rvv10 | 330 eV | 60 | one point |  | −658.59501 | 1.645 1.868 3.523 3.855; 1.585 1.676 2.341 3.623 |
